# Thermal expansion and heat capacity: K6Rb6Tl6Hg7Au7F32, polymorph S73

The nominal charges in K6Rb6Tl6Hg7Au7F32 are K +1, Rb +1, Tl +1, Hg +1, Au +1 and F -1.

Thermal expansion and heat capacity of polymorph S73, from harmonic phonons in the learned potential
| At 300 K | Value | Error bar | The bar covers |
| --- | --- | --- | --- |
| Volume expansion, first order (10⁻⁶/K) | 62.8 | ±10.5 | supercell, mesh and strain; the two theories |
| Volume expansion, quasi-harmonic over volume (10⁻⁶/K) | 73.0 | ±10.2 | the two theories; the fit's range |
| Grüneisen parameter, αBV/Cv | 0.96 | ±0.16 | supercell, mesh and strain; the two theories |
| Cp (J/(K mol of atoms)) | 23.74 | ±0.15 | supercell, mesh and strain; the expansion's bar |
| Vibrational entropy (J/(K mol of atoms)) | 38.61 | ±0.01 | supercell, mesh and strain |
| Static bulk modulus (GPa) | 30.7 | ±0.1 | supercell, mesh and strain |
| Bulk modulus, quasi-harmonic over volume (GPa) | 26.7 | ±0.4 | the fit's range |
| Cp (J/(g K)) | 0.283 | ±0.002 | supercell, mesh and strain; the expansion's bar |
| Debye temperature of the hot limit, from the mean square frequency (K) | 365 | not calculated | nothing |

Linear expansion of S73 at 300 K, to first order (10⁻⁶/K)
| Run | Along a | Along b | Along c | Least principal value | Middle | Greatest |
| --- | --- | --- | --- | --- | --- | --- |
| Main | 17.8 | 20.0 | 26.6 | 12.3 | 23.1 | 27.4 |
| Repeated with other settings | 14.9 | 16.8 | 28.8 | 8.6 | 21.4 | 30.4 |

Against temperature
| T (K) | Volume expansion, first order (10⁻⁶/K) | Volume expansion, quasi-harmonic over volume (10⁻⁶/K) | Cp, first order (J/(g K)) | Bulk modulus, quasi-harmonic over volume (GPa) |
| --- | --- | --- | --- | --- |
| 100 | 45.4 | 48.2 | 0.197 | 29.8 |
| 200 | 58.8 | 64.9 | 0.261 | 28.3 |
| 300 | 62.8 | 73.0 | 0.283 | 26.7 |
| 400 | 64.4 | 79.4 | 0.293 | 25.0 |
| 600 | 65.6 | 92.9 | 0.304 | 21.5 |

Sources of the error bar on the first-order volume expansion of S73, added in quadrature
| Source | Arithmetic | Change (10⁻⁶/K) |
| --- | --- | --- |
| supercell, mesh and strain | 60.37 − 62.77 | −2.40 |
| the two theories | 72.96 − 62.77 | 10.19 |

Limits and warnings
No bar covers anharmonicity beyond the quasi-harmonic level or the functional's error.
In S73 46% of the rms force at 300 K isn't harmonic, so its values at that temperature and above are rough.
No separate long-range electric term is added to the phonons, so the splitting of longitudinal from transverse optical modes is missing at Γ and rough near it.
Values above room temperature assume that the phase survives. The electrons' heat capacity is left out.

Wall time and hardware
The relaxation and the phonons at rest, under strain and at each volume, with their tests, in the learned potential, for S73 (64 atoms in the cell): 543 s on one H100 and 20 CPU cores, both shared with up to five other calculations.
